# A search for the first reaction for S123: Na3LiGa2Cu3Ag3I12

Its self-consistent runs, the preliminary ones and those for corrections included. Energies and band edges depend on the cutoff and k-points, and different programs and functionals share no zero
| Program | Functional | Cutoff (eV) | Cell | Å³/atom | k-points | Energy (eV) | Pressure (GPa) | Largest force (eV/Å) |
| --- | --- | --- | --- | --- | --- | --- | --- | --- |
| VASP | r2scan+rvv10 (spin) | 500 | Li1I1 | 26.575 | 10 | −31.13830 |  | 0.0000 |
| VASP | r2scan+rvv10 | 600 | Li1I1 | 26.802 | 8 | −31.13117 | −0.007 | 0.0000 |
| VASP | r2scan+rvv10 | 600 | Li1I1 | 26.802 | 20 | −31.14551 | −0.154 | 0.0000 |
| VASP | r2scan+rvv10 (spin) | 500 | Na1I1 | 33.328 | 8 | −30.57455 |  | 0.0000 |
| VASP | r2scan+rvv10 | 600 | Na1I1 | 32.666 | 8 | −30.57721 | 0.014 | 0.0000 |
| VASP | r2scan+rvv10 | 600 | Na1I1 | 32.666 | 20 | −30.58270 | −0.016 | 0.0000 |
| VASP | r2scan+rvv10 (spin) | 500 | Ga1Ag1I4 | 40.594 | 6 | −129.92664 |  | 0.0459 |
| VASP | r2scan+rvv10 | 600 | Ga1Ag1I4 | 39.175 | 5 | −129.92891 | 0.012 | 0.0022 |
| VASP | r2scan+rvv10 | 600 | Ga1Ag1I4 | 39.175 | 21 | −129.97453 | −0.120 | 0.0319 |
| VASP | r2scan+rvv10 (spin) | 500 | Ag4I4 | 34.133 | 8 | −174.39023 |  | 0.0677 |
| VASP | r2scan+rvv10 | 600 | Ag4I4 | 32.146 | 4 | −174.52116 | 0.008 | 0.0123 |
| VASP | r2scan+rvv10 | 600 | Ag4I4 | 32.146 | 16 | −174.55678 | −0.097 | 0.0174 |
| VASP | r2scan+rvv10 (spin) | 500 | Li4Ga4I16 | 39.202 | 5 | −469.68054 |  | 0.0755 |
| VASP | r2scan+rvv10 | 600 | Li4Ga4I16 | 36.349 | 3 | −469.87730 | −0.015 | 0.0116 |
| VASP | r2scan+rvv10 | 600 | Li4Ga4I16 | 36.349 | 11 | −469.93276 | −0.057 | 0.0173 |
| VASP | r2scan+rvv10 (spin) | 500 | Na4Ga4I16 | 41.724 | 4 | −467.44807 |  | 0.1343 |
| VASP | r2scan+rvv10 | 600 | Na4Ga4I16 | 39.343 | 3 | −467.57863 | −0.002 | 0.0323 |
| VASP | r2scan+rvv10 | 600 | Na4Ga4I16 | 39.343 | 11 | −467.60038 | −0.026 | 0.0345 |
| VASP | r2scan+rvv10 (spin) | 500 | I6Na5Li1 | 32.044 | 8 | −183.97353 |  | 0.0233 |
| VASP | r2scan+rvv10 | 600 | I6Na5Li1 | 31.683 | 5 | −183.97356 | −0.005 | 0.0013 |
| VASP | r2scan+rvv10 | 600 | I6Na5Li1 | 31.683 | 24 | −183.99633 | −0.005 | 0.0014 |
| VASP | r2scan+rvv10 | 600 | O1H2 | 650.000 | 1 | −15.06425 | −0.002 | 0.0013 |
| VASP | r2scan+rvv10 | 600 | O1H2 | 650.000 | 1 | −15.06426 | −0.002 | 0.0012 |
| VASP | r2scan+rvv10 (spin) | 500 | H24O12 | 7.553 | 6 | −189.25167 |  | 0.1471 |
| VASP | r2scan+rvv10 | 600 | H24O12 | 7.623 | 6 | −189.36414 | 0.038 | 0.0126 |
| VASP | r2scan+rvv10 | 600 | H24O12 | 7.623 | 16 | −189.36346 | −0.243 | 0.0133 |
| VASP | r2scan+rvv10 (spin) | 500 | H24O12 | 7.799 | 6 | −189.14530 |  | 0.1302 |
| VASP | r2scan+rvv10 | 600 | H24O12 | 7.701 | 6 | −189.29033 | 0.054 | 0.0072 |
| VASP | r2scan+rvv10 | 600 | H24O12 | 7.701 | 18 | −189.29000 | −0.189 | 0.0077 |
| VASP | r2scan+rvv10 (spin) | 500 | H8O4 | 6.227 | 12 | −63.04217 |  | 0.1829 |
| VASP | r2scan+rvv10 | 600 | H8O4 | 6.065 | 12 | −63.09342 | 0.128 | 0.0228 |
| VASP | r2scan+rvv10 | 600 | H8O4 | 6.065 | 40 | −63.09322 | −0.156 | 0.0229 |
| VASP | r2scan+rvv10 (spin) | 500 | Li2H8I2O4 | 13.041 | 19 | −126.16071 |  | 0.1780 |
| VASP | r2scan+rvv10 | 600 | Li2H8I2O4 | 12.702 | 10 | −126.24867 | −0.013 | 0.0173 |
| VASP | r2scan+rvv10 | 600 | Li2H8I2O4 | 12.702 | 61 | −126.24992 | −0.127 | 0.0177 |
| VASP | r2scan+rvv10 (spin) | 500 | Li2H4I2O2 | 15.446 | 12 | −94.25833 |  | 0.2429 |
| VASP | r2scan+rvv10 | 600 | Li2H4I2O2 | 15.244 | 10 | −94.31160 | −0.050 | 0.0055 |
| VASP | r2scan+rvv10 | 600 | Li2H4I2O2 | 15.244 | 36 | −94.31733 | −0.168 | 0.0068 |
| VASP | r2scan+rvv10 (spin) | 500 | Na5Ag1I6 | 32.169 | 8 | −196.36144 |  | 0.0182 |
| VASP | r2scan+rvv10 | 600 | Na5Ag1I6 | 31.801 | 5 | −196.37159 | −0.005 | 0.0077 |
| VASP | r2scan+rvv10 | 600 | Na5Ag1I6 | 31.801 | 24 | −196.39934 | −0.008 | 0.0075 |
| VASP | r2scan+rvv10 (spin) | 500 | Li2H4I2O2 | 15.751 | 14 | −94.23590 |  | 0.4994 |
| VASP | r2scan+rvv10 | 600 | Li2H4I2O2 | 15.196 | 10 | −94.31182 | −0.040 | 0.0199 |
| VASP | r2scan+rvv10 | 600 | Li2H4I2O2 | 15.196 | 46 | −94.31720 | −0.128 | 0.0205 |
